# Excerpts of the DFT runs: KSe5Br3N4O3

Calculated with VASP (r²SCAN+rVV10).

The nominal charges in KSe5Br3N4O3 are K +1, Se +4, Br -1, N -3 and O -2.

VASP, the last line of OSZICAR for every state that had DFT:
polymorph S2, state S2, 64 atoms: 1 F= -.71445457E+03 E0= -.71445457E+03  d E =-.942649E-25
    E0 / atoms = -714.45457 / 64 = -11.16335 eV
polymorph S1, state S1, 64 atoms: 1 F= -.71443234E+03 E0= -.71443234E+03  d E =-.158701E-19
    E0 / atoms = -714.43234 / 64 = -11.16301 eV
polymorph S5, state S5, 32 atoms: 1 F= -.35720161E+03 E0= -.35720161E+03  d E =-.132228E-26
    E0 / atoms = -357.20161 / 32 = -11.16255 eV
polymorph S6, state S6, 64 atoms: 1 F= -.71437255E+03 E0= -.71437255E+03  d E =-.678543E-12
    E0 / atoms = -714.37255 / 64 = -11.16207 eV
polymorph S4, state S4, 32 atoms: 1 F= -.35717024E+03 E0= -.35717024E+03  d E =-.664377E-23
    E0 / atoms = -357.17024 / 32 = -11.16157 eV
polymorph F1, state F1-1, 32 atoms: 1 F= -.35716839E+03 E0= -.35716839E+03  d E =-.135070E-23
    E0 / atoms = -357.16839 / 32 = -11.16151 eV
polymorph S3, state S3, 32 atoms: 1 F= -.35716797E+03 E0= -.35716797E+03  d E =-.180512E-29
    E0 / atoms = -357.16797 / 32 = -11.16150 eV
polymorph S7, state S7, 64 atoms: 1 F= -.71431308E+03 E0= -.71431308E+03  d E =-.873045E-12
    E0 / atoms = -714.31308 / 64 = -11.16114 eV
polymorph S44, state S44, 32 atoms: 1 F= -.35713881E+03 E0= -.35713881E+03  d E =-.640298E-20
    E0 / atoms = -357.13881 / 32 = -11.16059 eV
polymorph S20, state S20, 64 atoms: 1 F= -.71427544E+03 E0= -.71427544E+03  d E =-.184465E-23
    E0 / atoms = -714.27544 / 64 = -11.16055 eV
polymorph S68, state S68, 32 atoms: 1 F= -.35710404E+03 E0= -.35710404E+03  d E =-.302275E-13
    E0 / atoms = -357.10404 / 32 = -11.15950 eV
polymorph S46, state S46, 64 atoms: 1 F= -.71400465E+03 E0= -.71400465E+03  d E =-.129241E-25
    E0 / atoms = -714.00465 / 64 = -11.15632 eV
polymorph S1468, state S1468, 32 atoms: 1 F= -.35663075E+03 E0= -.35663075E+03  d E =-.482090E-31
    E0 / atoms = -356.63075 / 32 = -11.14471 eV
polymorph F1, state F1-SQS, 32 atoms: 1 F= -.35647577E+03 E0= -.35647577E+03  d E =-.482753E-24
    E0 / atoms = -356.47577 / 32 = -11.13987 eV
The same for the competing phases that are in no reaction up to 1200 K:
BrK (a lone molecule), 2 atoms: 1 F= -.23031790E+02 E0= -.23031790E+02  d E =-.502212E-15
    E0 / atoms = -23.03179 / 2 = -11.51590 eV
Br2 (a lone molecule), 2 atoms: 1 F= -.25526571E+02 E0= -.25526571E+02  d E =-.517526E-19
    E0 / atoms = -25.52657 / 2 = -12.76329 eV

VASP's OSZICAR for state S44:
       N       E                     dE             d eps       ncg     rms          rms(c)
DAV:   1    -0.357186757951E+03   -0.35719E+03   -0.40218E+00  4880   0.122E+01    0.164E+00
DAV:   2    -0.357149275887E+03    0.37482E-01   -0.50741E-01  5840   0.391E+00    0.965E-01
DAV:   3    -0.357145056298E+03    0.42196E-02   -0.75634E-02  5496   0.112E+00    0.689E-01
DAV:   4    -0.357141367918E+03    0.36884E-02   -0.20696E-02  6648   0.110E+00    0.266E-01
DAV:   5    -0.357139558383E+03    0.18095E-02   -0.96701E-03  5928   0.529E-01    0.145E-01
DAV:   6    -0.357139385013E+03    0.17337E-03   -0.28712E-03  6080   0.241E-01    0.858E-02
DAV:   7    -0.357139000868E+03    0.38414E-03   -0.44256E-04  5816   0.136E-01    0.394E-02
DAV:   8    -0.357138817133E+03    0.18374E-03   -0.32139E-04  5352   0.892E-02    0.240E-02
DAV:   9    -0.357138802112E+03    0.15021E-04   -0.19896E-04  5880   0.538E-02    0.144E-02
DAV:  10    -0.357138808823E+03   -0.67112E-05   -0.51318E-05  4384   0.281E-02
   1 F= -.35713881E+03 E0= -.35713881E+03  d E =-.640298E-20

VASP's OUTCAR for state S44, positions and forces, with the atoms in the order N N N N N N N N O O O O O O K K Se Se Se Se Se Se Se Se Se Se Br Br Br Br Br Br:
 POSITION                                       TOTAL-FORCE (eV/Angst)
 -----------------------------------------------------------------------------------
      6.76947      1.60928      3.30062        -0.004027      0.006983      0.003301
      2.48502      4.61584      5.20152        -0.005930      0.006360      0.006960
      2.51572      4.96460      4.16135         0.005981     -0.004065     -0.003448
      1.06239      2.18960      3.28840         0.003989     -0.006849     -0.003491
      5.95965      6.40688      3.69756         0.007868     -0.003165     -0.021448
      6.96773      9.85475      4.97558        -0.002392      0.000321      0.005150
      6.82492      9.85903      3.88766         0.002701     -0.001301     -0.005662
      6.32062      5.72688      2.91534        -0.008461      0.004239      0.023794
      4.20513      6.11164      8.22096        -0.015900      0.006659     -0.002763
      7.08914     12.05350      9.70221        -0.006544      0.007181      0.002088
      4.65081      8.34375      6.86857        -0.003003     -0.005468     -0.000399
      9.10630     10.30704      7.83628         0.003915      0.000446     -0.004684
      4.71482     11.49634      7.10448        -0.004976     -0.015775     -0.005064
      8.18334      8.94031     10.26478        -0.017967      0.010994      0.013650
      2.51647      3.99251      8.19908        -0.000807     -0.003028     -0.001581
      6.54281      9.83714      8.01633        -0.000499     -0.000239      0.000627
      3.22813      6.27165     11.02035         0.000527      0.005869      0.004471
      4.90378      6.72195      6.86083         0.013624     -0.006855     -0.004814
      7.30920      4.08966      0.19774         0.000470      0.001692      0.001343
      6.84250      7.60103     12.52473         0.011232     -0.006565     -0.005103
      8.58654     11.67385     10.24253         0.009730      0.002249     -0.018254
      8.25470     11.26838     12.63151         0.018176      0.059951      0.041645
      9.94444     10.85363      6.52502         0.002701      0.016990     -0.001427
      2.01128      0.22279      0.55803         0.011503     -0.037708     -0.008731
      9.64682      9.16237      0.37254        -0.042096     -0.014988     -0.013975
      9.50954      8.23661      9.57554         0.006801     -0.003584     -0.013050
      5.43924      3.30279      6.17528        -0.000087     -0.000373     -0.003870
      4.05125      2.94141      1.38702        -0.005186     -0.001853     -0.011820
      7.48012      6.73598      7.41875         0.002719      0.002907      0.008600
      6.51428      4.16403     10.45624        -0.000988     -0.009189      0.009687
      2.86378      7.79370      2.32060         0.003254      0.002478     -0.004434
      4.61189      9.63549     10.65617         0.013668     -0.014315      0.012702
 -----------------------------------------------------------------------------------
    total drift:                                0.001120      0.000026      0.004890
